# Searches of neighbouring compositions: V2Fe5Te2S8

DFT here is VASP in r²SCAN+rVV10. “The potential” is a learned interatomic potential.

The lowest states of the two searches for V4Fe9Te4S15, in the potential:
group  atoms  Å³/atom  meV/atom
P1        32    19.30       0.0
P1        32    18.76       5.5
P1        32    18.89      12.3
P1        64    18.48      13.4
P1        32    18.70      13.6
P1        32    19.15      14.8
P1        64    18.52      31.3
P1        64    18.66      31.7
P1        64    18.56      33.0
P1        64    18.66      34.0
P1        64    18.69      35.6
P1        64    18.47      37.0

The lowest of them:
P1; a 6.689, b 8.910, c 11.353, α 104.4, β 99.9, γ 103.6
V 0.393 0.800 0.976
V 0.246 0.976 0.763
V 0.978 0.612 0.675
V 0.641 0.147 0.066
Fe 0.701 0.929 0.195
Fe 0.548 0.447 0.093
Fe 0.945 0.063 0.912
Fe 0.291 0.507 0.587
Fe 0.655 0.430 0.450
Fe 0.891 0.829 0.545
Fe 0.064 0.333 0.262
Fe 0.106 0.152 0.541
Fe 0.263 0.288 0.779
Te 0.006 0.876 0.347
Te 0.817 0.351 0.925
Te 0.109 0.633 0.090
Te 0.607 0.929 0.408
S 0.045 0.811 0.871
S 0.953 0.079 0.124
S 0.319 0.522 0.219
S 0.940 0.063 0.701
S 0.409 0.005 0.154
S 0.642 0.692 0.049
S 0.573 0.939 0.865
S 0.313 0.206 0.960
S 0.749 0.395 0.256
S 0.192 0.753 0.581
S 0.265 0.550 0.797
S 0.902 0.349 0.559
S 0.656 0.656 0.607
S 0.297 0.296 0.420
S 0.431 0.145 0.659
V has 5 or 6 Te/S at 2.25–2.89 Å; Fe has 4 to 6 Te/S at 2.22–2.95 Å; Te–S contacts of 2.40 Å; Te–Te contacts of 2.78–2.97 Å.

The lowest states of the two searches for V2Fe6Te2S9, in the potential:
group  atoms  Å³/atom  meV/atom
P1        38    17.02       0.0
Cm        19    17.76       2.2
Cm        19    18.08       2.8
Cm        19    17.60       4.0
Cm        38    17.49       4.3
P1        38    16.68       6.6
P-1       38    16.41       6.8
Cm        38    17.78       7.4
Cm        38    17.72       7.7
Cm        38    17.33       8.1
Cm        38    17.27       8.3
Cm        38    17.57       8.8

The lowest of them:
P1; a 6.588, b 6.594, c 15.751, α 96.2, β 99.0, γ 104.5
V 0.679 0.923 0.113
V 0.295 0.529 0.919
V 0.679 0.426 0.113
V 0.295 0.028 0.918
Fe 0.763 0.030 0.456
Fe 0.326 0.407 0.388
Fe 0.898 0.265 0.248
Fe 0.098 0.198 0.783
Fe 0.288 0.849 0.181
Fe 0.689 0.613 0.857
Fe 0.790 0.550 0.471
Fe 0.295 0.934 0.514
Fe 0.901 0.765 0.250
Fe 0.099 0.692 0.783
Fe 0.290 0.338 0.176
Fe 0.688 0.110 0.857
Te 0.766 0.350 0.735
Te 0.075 0.158 0.607
Te 0.773 0.850 0.733
Te 0.095 0.634 0.611
S 0.185 0.104 0.274
S 0.390 0.093 0.079
S 0.590 0.361 0.949
S 0.338 0.504 0.780
S 0.926 0.234 0.106
S 0.964 0.321 0.403
S 0.650 0.961 0.257
S 0.041 0.216 0.920
S 0.527 0.233 0.482
S 0.191 0.581 0.273
S 0.388 0.594 0.080
S 0.590 0.860 0.949
S 0.333 0.002 0.778
S 0.931 0.736 0.104
S 0.982 0.828 0.409
S 0.653 0.448 0.256
S 0.041 0.716 0.920
S 0.522 0.727 0.484
V has 6 S at 2.24–2.52 Å; Fe has 5 or 6 Te/S at 2.24–2.81 Å; Te–Te contacts of 3.11 Å.

The lowest states of the two searches for V4Fe9Te3S16, in the potential:
group  atoms  Å³/atom  meV/atom
P1        64    16.92       0.0
P1        64    17.33       4.8
P1        64    17.35       9.6
P1        64    17.35      10.0
P1        64    17.54      10.5
P1        64    17.64      10.9
P1        64    17.93      32.7
P1        64    18.13      33.4
P1        64    17.99      33.7
P1        64    18.09      33.9
P1        64    17.88      34.6
P1        64    18.07      35.3

The lowest of them:
P1; a 8.818, b 11.621, c 12.677, α 116.3, β 109.2, γ 90.2
V 0.990 0.057 0.506
V 0.071 0.911 0.282
V 0.181 0.807 0.603
V 0.752 0.718 0.382
V 0.995 0.534 0.501
V 0.061 0.429 0.269
V 0.151 0.311 0.577
V 0.826 0.232 0.412
Fe 0.919 0.646 0.211
Fe 0.418 0.614 0.199
Fe 0.246 0.237 0.902
Fe 0.480 0.002 0.496
Fe 0.101 0.448 0.803
Fe 0.657 0.345 0.610
Fe 0.998 0.537 0.991
Fe 0.592 0.888 0.283
Fe 0.342 0.130 0.667
Fe 0.785 0.713 0.877
Fe 0.335 0.092 0.152
Fe 0.270 0.723 0.890
Fe 0.510 0.507 0.509
Fe 0.184 0.825 0.094
Fe 0.672 0.837 0.614
Fe 0.022 0.031 0.996
Fe 0.581 0.447 0.283
Fe 0.352 0.630 0.670
Te 0.522 0.134 0.377
Te 0.957 0.292 0.903
Te 0.528 0.615 0.877
Te 0.622 0.204 0.178
Te 0.728 0.945 0.960
Te 0.333 0.333 0.281
S 0.118 0.029 0.178
S 0.929 0.740 0.079
S 0.131 0.043 0.694
S 0.739 0.941 0.500
S 0.025 0.823 0.411
S 0.315 0.338 0.793
S 0.595 0.199 0.679
S 0.243 0.616 0.002
S 0.420 0.896 0.088
S 0.804 0.003 0.822
S 0.925 0.254 0.616
S 0.830 0.007 0.293
S 0.423 0.922 0.619
S 0.217 0.110 0.471
S 0.644 0.686 0.173
S 0.326 0.829 0.288
S 0.132 0.545 0.180
S 0.950 0.241 0.075
S 0.128 0.549 0.693
S 0.741 0.439 0.485
S 0.036 0.309 0.380
S 0.524 0.646 0.406
S 0.332 0.836 0.798
S 0.615 0.695 0.692
S 0.234 0.091 0.969
S 0.432 0.400 0.082
S 0.845 0.512 0.798
S 0.924 0.741 0.594
S 0.827 0.509 0.286
S 0.412 0.421 0.606
S 0.224 0.608 0.474
S 0.034 0.812 0.904
V has 6 Te/S at 2.24–2.78 Å; Fe has 5 or 6 Te/S at 2.17–2.74 Å; Te–S contacts of 2.41–2.50 Å; V–V contacts of 2.78–2.91 Å; V–Fe contacts of 2.67 Å.

The lowest states of the two searches for V2Fe4Te2S7, in the potential:
group  atoms  Å³/atom  meV/atom
P1        30    16.80       0.0
P1        30    16.67       1.1
P-1       30    16.83       1.6
P1        30    16.78       2.7
P1        30    16.82       3.6
P1        30    16.69       6.1
P1        30    17.27      26.2
P1        30    16.82      26.4
P1        30    16.78      26.8
P1        30    16.77      27.6
P1        30    16.99      28.4
P1        30    16.70      28.4

The lowest of them:
P1; a 6.850, b 8.949, c 9.215, α 113.0, β 90.8, γ 102.8
V 0.376 0.684 0.006
V 0.757 0.877 0.678
V 0.917 0.790 0.325
V 0.619 0.314 0.991
Fe 0.294 0.976 0.987
Fe 0.729 0.024 0.019
Fe 0.032 0.170 0.693
Fe 0.280 0.124 0.299
Fe 0.061 0.357 0.013
Fe 0.945 0.643 0.982
Fe 0.391 0.535 0.699
Fe 0.640 0.494 0.307
Te 0.260 0.003 0.513
Te 0.414 0.661 0.488
Te 0.581 0.346 0.500
Te 0.093 0.318 0.500
S 0.987 0.948 0.154
S 0.677 0.715 0.850
S 0.523 0.032 0.819
S 0.153 0.638 0.181
S 0.346 0.296 0.158
S 0.027 0.048 0.865
S 0.841 0.358 0.815
S 0.495 0.963 0.182
S 0.771 0.003 0.503
S 0.645 0.616 0.136
S 0.335 0.373 0.845
S 0.175 0.696 0.813
S 0.833 0.310 0.184
S 0.900 0.662 0.499
V has 6 Te/S at 2.29–2.75 Å; Fe has 6 Te/S at 2.23–2.64 Å; V–Fe contacts of 2.63–2.70 Å.

The lowest states of the two searches for V2Fe6Te3S8, in the potential:
group  atoms  Å³/atom  meV/atom
Cm        19    18.33       0.0
Cm        19    18.43       1.6
Cm        19    18.55       2.6
Cm        19    17.90       5.8
Cm        19    19.02       6.1
Cm        19    17.90       8.6
Cm        38    18.57       8.9
P1        38    17.70       9.7
Cm        19    18.44       9.8
Cm        19    18.43       9.8
P1        38    18.19      10.8
Cm        19    17.83      12.4

The lowest of them:
Cm; a 21.526, b 3.442, c 9.495, α 90.0, β 98.1, γ 90.0
V 2a 0.560 0.500 0.755
V 2a 0.872 0.500 0.779
Fe 2a 0.940 0.000 0.178
Fe 2a 0.661 0.000 0.879
Fe 2a 0.836 0.500 0.138
Fe 2a 0.603 0.000 0.166
Fe 2a 0.593 0.500 0.490
Fe 2a 0.864 0.000 0.553
Te 2a 0.792 0.000 0.910
Te 2a 0.695 0.500 0.105
Te 2a 0.677 0.000 0.410
S 2a 0.531 0.000 0.569
S 2a 0.941 0.000 0.738
S 2a 0.544 0.500 0.251
S 2a 0.859 0.000 0.307
S 2a 0.662 0.500 0.716
S 2a 0.799 0.500 0.584
S 2a 0.925 0.500 0.026
S 2a 0.560 0.000 0.926
V has 6 Te/S at 2.26–2.85 Å; Fe has 4 or 6 Te/S at 2.24–3.02 Å.

The lowest states of the two searches for V4Fe9Te5S14, in the potential:
group  atoms  Å³/atom  meV/atom
P1        64    18.25       0.0
P1        64    19.14       2.8
P1        64    19.27       3.7
P1        64    19.11       4.8
P1        64    19.26       5.4
P1        64    19.21       5.7
P1        64    18.97       5.7
P1        64    18.90       5.9
P1        64    19.08       6.7
P1        64    19.15       7.4
P1        64    18.87       8.1
P1        64    19.17       8.5

The lowest of them:
P1; a 6.868, b 9.801, c 17.649, α 79.6, β 89.9, γ 89.1
V 0.767 0.428 0.443
V 0.307 0.517 0.047
V 0.266 0.003 0.266
V 0.732 0.982 0.768
V 0.298 0.022 0.742
V 0.860 0.004 0.266
V 0.551 0.661 0.489
V 0.556 0.794 0.156
Fe 0.096 0.354 0.966
Fe 0.359 0.557 0.627
Fe 0.563 0.940 0.491
Fe 0.747 0.552 0.632
Fe 0.062 0.585 0.254
Fe 0.559 0.362 0.240
Fe 0.288 0.561 0.875
Fe 0.055 0.775 0.479
Fe 0.519 0.072 0.056
Fe 0.094 0.171 0.614
Fe 0.066 0.178 0.359
Fe 0.549 0.818 0.900
Fe 0.068 0.229 0.170
Fe 0.106 0.289 0.773
Fe 0.529 0.775 0.754
Fe 0.559 0.711 0.331
Fe 0.789 0.531 0.055
Fe 0.347 0.436 0.444
Te 0.317 0.857 0.020
Te 0.072 0.439 0.547
Te 0.833 0.149 0.483
Te 0.819 0.321 0.871
Te 0.813 0.255 0.058
Te 0.805 0.255 0.692
Te 0.065 0.555 0.725
Te 0.008 0.064 0.863
Te 0.311 0.164 0.476
Te 0.766 0.867 0.018
S 0.070 0.410 0.368
S 0.550 0.432 0.546
S 0.049 0.584 0.964
S 0.542 0.549 0.144
S 0.556 0.580 0.952
S 0.298 0.269 0.067
S 0.812 0.662 0.411
S 0.323 0.784 0.559
S 0.787 0.775 0.562
S 0.301 0.661 0.409
S 0.301 0.333 0.869
S 0.027 0.959 0.681
S 0.064 0.949 0.369
S 0.561 0.021 0.185
S 0.511 0.049 0.848
S 0.326 0.250 0.688
S 0.843 0.234 0.263
S 0.306 0.757 0.244
S 0.794 0.765 0.828
S 0.278 0.801 0.830
S 0.812 0.757 0.243
S 0.288 0.231 0.264
S 0.054 0.477 0.148
S 0.544 0.554 0.733
S 0.552 0.468 0.342
S 0.063 0.007 0.163
S 0.562 0.939 0.354
S 0.541 0.968 0.664
V has 5 or 6 Te/S at 2.22–3.00 Å; Fe has 4 to 6 Te/S at 2.19–3.08 Å; V–V contacts of 2.78 Å; V–Fe contacts of 2.53 Å; Te–Te contacts of 2.84–3.09 Å.
